# A search for the voltage window for S2: RbXeF3

Its self-consistent runs, the preliminary ones and those for corrections included. Energies and band edges depend on the cutoff and k-points, and different programs and functionals share no zero
| Program | Functional | Cutoff (eV) | Cell | Å³/atom | k-points | Energy (eV) | Pressure (GPa) | Largest force (eV/Å) |
| --- | --- | --- | --- | --- | --- | --- | --- | --- |
| VASP | r2scan+rvv10 (spin) | 500 | Xe4 | 72.610 | 8 | −93.58586 |  | 0.0000 |
| VASP | r2scan+rvv10 | 600 | Xe4 | 57.810 | 4 | −93.69033 | −0.002 | 0.0000 |
| VASP | r2scan+rvv10 | 600 | Xe4 | 57.743 | 8 | −93.69119 | −0.000 | 0.0000 |
| VASP | r2scan+rvv10 | 600 | Xe4 | 57.743 | 16 | −93.69341 | −0.006 | 0.0000 |
| VASP | r2scan+rvv10 (spin) | 500 | Rb1F1 | 22.331 | 10 | −24.49801 |  | 0.0000 |
| VASP | r2scan+rvv10 | 600 | Rb1F1 | 21.888 | 8 | −24.49713 | 0.018 | 0.0000 |
| VASP | r2scan+rvv10 | 600 | Rb1F1 | 21.888 | 22 | −24.49712 | 0.020 | 0.0000 |
| VASP | r2scan+rvv10 (spin) | 500 | Xe1Rb2F8 | 18.051 | 11 | −95.85408 |  | 0.2915 |
| VASP | r2scan+rvv10 | 600 | Xe1Rb2F8 | 15.986 | 6 | −95.96171 | −0.017 | 0.0373 |
| VASP | r2scan+rvv10 | 600 | Xe1Rb2F8 | 15.984 | 6 | −95.96247 | −0.006 | 0.0319 |
| VASP | r2scan+rvv10 | 600 | Xe1Rb2F8 | 15.984 | 26 | −95.96279 | −0.022 | 0.0328 |
| VASP | r2scan+rvv10 (spin) | 500 | Li1F1 | 8.176 | 20 | −13.27824 |  | 0.0000 |
| VASP | r2scan+rvv10 | 600 | Li1F1 | 7.865 | 16 | −13.28396 | 0.098 | 0.0000 |
| VASP | r2scan+rvv10 | 600 | Li1F1 | 7.865 | 56 | −13.28395 | −0.220 | 0.0000 |
| VASP | r2scan+rvv10 (spin) | 500 | Rb4Li4F8 | 15.599 | 11 | −150.96765 |  | 0.0608 |
| VASP | r2scan+rvv10 | 600 | Rb4Li4F8 | 15.288 | 8 | −150.96577 | 0.006 | 0.0062 |
| VASP | r2scan+rvv10 | 600 | Rb4Li4F8 | 15.288 | 28 | −150.96579 | −0.020 | 0.0069 |
